# A search for the first reaction for S123: Na3LiGa2Cu3Ag3I12

Its self-consistent runs, the preliminary ones and those for corrections included. Energies and band edges depend on the cutoff and k-points, and different programs and functionals share no zero
| Program | Functional | Cutoff (eV) | Cell | Å³/atom | k-points | Energy (eV) | Pressure (GPa) | Largest force (eV/Å) |
| --- | --- | --- | --- | --- | --- | --- | --- | --- |
| VASP | r2scan+rvv10 (spin) | 500 | Li1I1 | 26.575 | 10 | −31.13830 |  | 0.0000 |
| VASP | r2scan+rvv10 | 600 | Li1I1 | 26.802 | 8 | −31.13117 | −0.007 | 0.0000 |
| VASP | r2scan+rvv10 | 600 | Li1I1 | 26.802 | 20 | −31.14551 | −0.154 | 0.0000 |
| VASP | r2scan+rvv10 (spin) | 500 | Na1I1 | 33.328 | 8 | −30.57455 |  | 0.0000 |
| VASP | r2scan+rvv10 | 600 | Na1I1 | 32.666 | 8 | −30.57721 | 0.014 | 0.0000 |
| VASP | r2scan+rvv10 | 600 | Na1I1 | 32.666 | 20 | −30.58270 | −0.016 | 0.0000 |
| VASP | r2scan+rvv10 (spin) | 500 | Ga1Ag1I4 | 40.594 | 6 | −129.92664 |  | 0.0459 |
| VASP | r2scan+rvv10 | 600 | Ga1Ag1I4 | 39.175 | 5 | −129.92891 | 0.012 | 0.0022 |
| VASP | r2scan+rvv10 | 600 | Ga1Ag1I4 | 39.175 | 21 | −129.97453 | −0.120 | 0.0319 |
| VASP | r2scan+rvv10 (spin) | 500 | Ag4I4 | 34.133 | 8 | −174.39023 |  | 0.0677 |
| VASP | r2scan+rvv10 | 600 | Ag4I4 | 32.146 | 4 | −174.52116 | 0.008 | 0.0123 |
| VASP | r2scan+rvv10 | 600 | Ag4I4 | 32.146 | 16 | −174.55678 | −0.097 | 0.0174 |
| VASP | r2scan+rvv10 (spin) | 500 | Li4Ga4I16 | 39.202 | 5 | −469.68054 |  | 0.0755 |
| VASP | r2scan+rvv10 | 600 | Li4Ga4I16 | 36.349 | 3 | −469.87730 | −0.015 | 0.0116 |
| VASP | r2scan+rvv10 | 600 | Li4Ga4I16 | 36.349 | 11 | −469.93276 | −0.057 | 0.0173 |
| VASP | r2scan+rvv10 (spin) | 500 | Na4Ga4I16 | 41.724 | 4 | −467.44807 |  | 0.1343 |
| VASP | r2scan+rvv10 | 600 | Na4Ga4I16 | 39.343 | 3 | −467.57863 | −0.002 | 0.0323 |
| VASP | r2scan+rvv10 | 600 | Na4Ga4I16 | 39.343 | 11 | −467.60038 | −0.026 | 0.0345 |
| VASP | r2scan+rvv10 (spin) | 500 | I6Na5Li1 | 32.044 | 8 | −183.97353 |  | 0.0233 |
| VASP | r2scan+rvv10 | 600 | I6Na5Li1 | 31.683 | 5 | −183.97356 | −0.005 | 0.0013 |
| VASP | r2scan+rvv10 | 600 | I6Na5Li1 | 31.683 | 24 | −183.99633 | −0.005 | 0.0014 |
| VASP | r2scan+rvv10 (spin) | 500 | Cu4I5 | 29.378 | 6 | −165.82488 |  | 0.0361 |
| VASP | r2scan+rvv10 | 600 | Cu4I5 | 28.628 | 9 | −165.85680 | 0.071 | 0.0011 |
| VASP | r2scan+rvv10 (spin) | 500 | Cu4I5 | 28.628 | 11 | −165.85617 |  | 0.0046 |
| VASP | r2scan+rvv10 | 500 | Cu4I5 | 28.628 | 11 | −165.85617 |  | 0.0046 |
| VASP | r2scan+rvv10 (spin) | 500 | Cu4I5 | 28.628 | 18 | −165.85475 |  | 0.0070 |
| VASP | r2scan+rvv10 | 600 | Cu4I5 | 28.628 | 31 | −165.84515 | −0.144 | 0.0064 |
| VASP | r2scan+rvv10 (spin) | 500 | Cu5I6 | 28.947 | 7 | −201.15327 |  | 0.0504 |
| VASP | r2scan+rvv10 | 600 | Cu5I6 | 28.152 | 12 | −201.14275 | −0.002 | 0.0029 |
| VASP | r2scan+rvv10 (spin) | 500 | Cu5I6 | 28.152 | 18 | −201.10718 |  | 0.0204 |
| VASP | r2scan+rvv10 | 500 | Cu5I6 | 28.152 | 18 | −201.10719 |  | 0.0204 |
| VASP | r2scan+rvv10 (spin) | 500 | Cu5I6 | 28.152 | 18 | −201.10718 |  | 0.0203 |
| VASP | r2scan+rvv10 (spin) | 500 | Cu5I6 | 28.152 | 18 | −201.10719 |  | 0.0204 |
| VASP | r2scan+rvv10 | 600 | Cu5I6 | 28.152 | 53 | −201.10968 | 0.448 | 0.0143 |
| VASP | r2scan+rvv10 (spin) | 500 | Li8Ag2I10 | 33.340 | 4 | −336.18604 |  | 0.0665 |
| VASP | r2scan+rvv10 | 600 | Li8Ag2I10 | 32.834 | 4 | −336.28969 | 0.005 | 0.0162 |
| VASP | r2scan+rvv10 | 600 | Li8Ag2I10 | 32.834 | 8 | −336.31805 | −0.052 | 0.0172 |
| VASP | r2scan+rvv10 (spin) | 500 | Ga1Cu1I4 | 37.351 | 6 | −121.57661 |  | 0.0451 |
| VASP | r2scan+rvv10 | 600 | Ga1Cu1I4 | 36.185 | 5 | −121.53525 | 0.021 | 0.0084 |
| VASP | r2scan+rvv10 | 600 | Ga1Cu1I4 | 36.185 | 21 | −121.60628 | −0.178 | 0.0496 |
| VASP | r2scan+rvv10 (spin) | 500 | Na4Li1I5 | 31.919 | 4 | −153.39644 |  | 0.0387 |
| VASP | r2scan+rvv10 | 600 | Na4Li1I5 | 31.469 | 4 | −153.41171 | −0.003 | 0.0059 |
| VASP | r2scan+rvv10 | 600 | Na4Li1I5 | 31.469 | 14 | −153.42865 | −0.015 | 0.0060 |
| VASP | r2scan+rvv10 (spin) | 500 | Cu4I4 | 27.271 | 10 | −140.93732 |  | 0.0447 |
| VASP | r2scan+rvv10 | 600 | Cu4I4 | 26.361 | 8 | −140.91812 | 0.014 | 0.0072 |
| VASP | r2scan+rvv10 | 600 | Cu4I4 | 26.361 | 20 | −140.98514 | −0.265 | 0.0124 |
